# More states and competing phases in DFT: LiSn2Pd2Cl9

DFT here is VASP in r²SCAN+rVV10.

SnCl2, as DFT relaxed it:
Pnma; a 7.828, b 4.328, c 9.290, α 90.0, β 90.0, γ 90.0
Sn 4c 0.769 0.750 0.572
Cl 4c 0.523 0.250 0.847
Cl 4c 0.143 0.250 0.077
Sn has 5 Cl at 2.64–3.03 Å.

The relaxation of SnCl2 on the coarser k-mesh, printed by the script:
step   energy/eV  volume/Å³  force/(eV/Å)  pressure/GPa  cycles
   1  -157.59972    334.158        0.0496        -0.642      10
   2  -157.63161    327.505        0.0586         -0.38      12
   3  -157.66107    318.119         0.046        -0.019      12
   4  -157.66439     312.38        0.0152         0.187      13
   5  -157.66546    313.915        0.0017         0.148      10
   6  -157.66317    317.679        0.0127        -0.046      13
   7  -157.66496    315.976        0.0031        -0.051      11
   8  -157.66552    314.767        0.0027         0.028      12

VASP's OSZICAR for SnCl2, on the final 5×3×3 k-mesh:
       N       E                     dE             d eps       ncg     rms          rms(c)
DAV:   1    -0.157627992063E+03   -0.15763E+03   -0.39332E+00  2872   0.160E+01    0.265E+00
DAV:   2    -0.157642651863E+03   -0.14660E-01   -0.29466E-01  3192   0.920E+00    0.182E+00
DAV:   3    -0.157666068000E+03   -0.23416E-01   -0.90218E-02  3464   0.196E+00    0.419E-01
DAV:   4    -0.157667691673E+03   -0.16237E-02   -0.10426E-02  3272   0.964E-01    0.184E-01
DAV:   5    -0.157668274754E+03   -0.58308E-03   -0.21775E-03  3336   0.341E-01    0.900E-02
DAV:   6    -0.157668077421E+03    0.19733E-03   -0.89836E-04  3152   0.187E-01    0.383E-02
DAV:   7    -0.157668038303E+03    0.39118E-04   -0.11528E-04  2200   0.743E-02    0.124E-02
DAV:   8    -0.157667966804E+03    0.71499E-04   -0.17718E-05  2096   0.687E-02    0.443E-03
DAV:   9    -0.157667955522E+03    0.11282E-04   -0.28931E-06  1344   0.324E-02    0.152E-03
DAV:  10    -0.157667959884E+03   -0.43627E-05   -0.22363E-06  1344   0.412E-02    0.144E-03
DAV:  11    -0.157667953047E+03    0.68371E-05   -0.17617E-06  1344   0.244E-02    0.787E-04
DAV:  12    -0.157667953530E+03   -0.48244E-06   -0.14919E-06  1344   0.318E-02
   1 F= -.15766795E+03 E0= -.15766795E+03  d E =-.102777E-18

Li2PdCl4, as DFT relaxed it:
P4/ncc (origin choice 1); a 9.125, b 9.125, c 6.679, α 90.0, β 90.0, γ 90.0
Li 8f 0.804 0.196 0.250
Pd 4c 0.000 0.500 0.061
Cl 16g 0.936 0.255 0.571
Li has 6 Cl at 2.51–2.71 Å; Pd has 4 Cl at 2.31 Å.

The relaxation of Li2PdCl4 on the coarser k-mesh, printed by the script:
step   energy/eV  volume/Å³  force/(eV/Å)  pressure/GPa  cycles
   1  -250.17892    573.565        0.0909        -0.888      11
   2  -250.21787    562.169        0.0913        -0.463      11
   3  -250.23223    554.135        0.0215         0.233      12
   4  -250.23452    556.158        0.0207         0.064      13

VASP's OSZICAR for Li2PdCl4, on the final 4×3×3 k-mesh:
       N       E                     dE             d eps       ncg     rms          rms(c)
DAV:   1    -0.250226058430E+03   -0.25023E+03   -0.46960E+00  2624   0.106E+01    0.421E+00
DAV:   2    -0.250239230108E+03   -0.13172E-01   -0.30534E-01  4344   0.400E+00    0.288E+00
DAV:   3    -0.250249608536E+03   -0.10378E-01   -0.36571E-02  3952   0.185E+00    0.137E+00
DAV:   4    -0.250250360765E+03   -0.75223E-03   -0.10206E-02  3912   0.791E-01    0.172E-01
DAV:   5    -0.250250388867E+03   -0.28102E-04   -0.18291E-03  4288   0.248E-01    0.108E-01
DAV:   6    -0.250250335788E+03    0.53079E-04   -0.10708E-04  3672   0.842E-02    0.834E-02
DAV:   7    -0.250250204776E+03    0.13101E-03   -0.58611E-05  3184   0.393E-02    0.125E-02
DAV:   8    -0.250250204530E+03    0.24620E-06   -0.68654E-06  1872   0.208E-02
   1 F= -.25025020E+03 E0= -.25025020E+03  d E =-.245820E-18

LiPdCl3, as DFT relaxed it:
Ibam; a 9.558, b 13.951, c 6.583, α 90.0, β 90.0, γ 90.0
Li 8g 0.500 0.331 0.750
Pd 8j 0.372 0.085 0.000
Cl 8j 0.385 0.919 0.000
Cl 8j 0.131 0.077 0.000
Cl 8j 0.635 0.250 0.500
Li has 4 Cl at 2.37–2.44 Å; Pd has 4 Cl at 2.31–2.32 Å.

The relaxation of LiPdCl3 on the coarser k-mesh, printed by the script:
step   energy/eV  volume/Å³  force/(eV/Å)  pressure/GPa  cycles
   1  -193.03802    459.759        0.1203         -0.39       8
   2  -193.09536    450.595        0.1199        -0.132      10
   3  -193.19946    444.777           0.1        -0.028      11
   4  -193.29065     440.78        0.0758        -0.019      11
   5  -193.35766    436.879        0.0512         0.063      11
   6  -193.40062    434.721        0.0285         0.103      11
   7  -193.41628    433.915        0.0263         0.151      12
   8  -193.41981    435.199        0.0281         0.107      12
   9   -193.4206    435.361        0.0064         0.087      13
  10  -193.42132    437.194        0.0264         0.061      12
  11  -193.41989    438.882        0.0124         0.086      12

VASP's OSZICAR for LiPdCl3, on the final 4×3×3 k-mesh:
       N       E                     dE             d eps       ncg     rms          rms(c)
DAV:   1    -0.193424811012E+03   -0.19342E+03   -0.35892E+00  3920   0.122E+01    0.351E+00
DAV:   2    -0.193406702985E+03    0.18108E-01   -0.41013E-01  5360   0.614E+00    0.221E+00
DAV:   3    -0.193412579687E+03   -0.58767E-02   -0.40409E-02  4768   0.196E+00    0.146E+00
DAV:   4    -0.193419713933E+03   -0.71342E-02   -0.18443E-02  4576   0.795E-01    0.327E-01
DAV:   5    -0.193419125285E+03    0.58865E-03   -0.21086E-03  4896   0.527E-01    0.189E-01
DAV:   6    -0.193419314532E+03   -0.18925E-03   -0.86693E-04  4904   0.126E-01    0.663E-02
DAV:   7    -0.193419411611E+03   -0.97079E-04   -0.11633E-04  4360   0.909E-02    0.383E-02
DAV:   8    -0.193419467254E+03   -0.55643E-04   -0.11839E-05  2720   0.526E-02    0.175E-02
DAV:   9    -0.193419506509E+03   -0.39254E-04   -0.73240E-06  2240   0.302E-02    0.446E-03
DAV:  10    -0.193419502218E+03    0.42901E-05   -0.41331E-06  2048   0.178E-02
   1 F= -.19341950E+03 E0= -.19341950E+03  d E =-.410052E-58

Sn2PdCl6, as DFT relaxed it:
P21/c; a 8.812, b 6.061, c 8.431, α 90.0, β 90.9, γ 90.0
Sn 4e 0.721 0.036 0.415
Pd 2a 0.000 0.500 0.500
Cl 4e 0.561 0.377 0.169
Cl 4e 0.951 0.310 0.151
Cl 4e 0.753 0.622 0.538
Sn has 4 Cl at 2.63–2.96 Å; Pd has 4 Cl at 2.31–2.33 Å.

The relaxation of Sn2PdCl6 on the coarser k-mesh, printed by the script:
step   energy/eV  volume/Å³  force/(eV/Å)  pressure/GPa  cycles
   1  -226.84012      469.3         0.101        -0.454      12
   2  -226.87219    459.961        0.0969        -0.131      12
   3   -226.9019    452.876        0.0258        -0.004      14
   4  -226.90385    450.268        0.0083           0.1      15

VASP's OSZICAR for Sn2PdCl6, on the final 4×3×3 k-mesh:
       N       E                     dE             d eps       ncg     rms          rms(c)
DAV:   1    -0.227173488463E+03   -0.22717E+03   -0.51085E+00  6296   0.239E+01    0.498E+00
DAV:   2    -0.226867027961E+03    0.30646E+00   -0.11959E+00  6600   0.158E+01    0.350E+00
DAV:   3    -0.226891384731E+03   -0.24357E-01   -0.22293E-01  6720   0.331E+00    0.134E+00
DAV:   4    -0.226900090587E+03   -0.87059E-02   -0.41789E-02  6688   0.202E+00    0.682E-01
DAV:   5    -0.226902844860E+03   -0.27543E-02   -0.12031E-02  6712   0.976E-01    0.190E-01
DAV:   6    -0.226902810079E+03    0.34780E-04   -0.16497E-03  6720   0.393E-01    0.551E-02
DAV:   7    -0.226902653715E+03    0.15636E-03   -0.53641E-04  6352   0.193E-01    0.221E-02
DAV:   8    -0.226902639556E+03    0.14159E-04   -0.50029E-05  4224   0.953E-02    0.122E-02
DAV:   9    -0.226902563696E+03    0.75859E-04   -0.29490E-05  3560   0.467E-02    0.449E-03
DAV:  10    -0.226902555363E+03    0.83338E-05   -0.36549E-06  2400   0.431E-02    0.214E-03
DAV:  11    -0.226902553287E+03    0.20759E-05   -0.25754E-06  2400   0.326E-02
   1 F= -.22690255E+03 E0= -.22690255E+03  d E =-.171996E-25

SnPd2, as DFT relaxed it:
Pnma; a 5.658, b 4.344, c 8.113, α 90.0, β 90.0, γ 90.0
Sn 4c 0.796 0.750 0.891
Pd 4c 0.457 0.750 0.288
Pd 4c 0.326 0.750 0.938
Sn has 10 neighbours at 2.67–3.02 Å; Pd has 13 neighbours at 2.67–3.10 Å.

The relaxation of SnPd2 on the coarser k-mesh, printed by the script:
step   energy/eV  volume/Å³  force/(eV/Å)  pressure/GPa  cycles
   1  -272.27076    202.184        0.1628        -2.561      15
   2  -272.32495     199.19        0.0449         0.204      21
   3  -272.32747    199.229        0.0183         0.109      16
   4  -272.32805    199.396         0.003             0      16

VASP's OSZICAR for SnPd2, on the final 8×6×4 k-mesh:
       N       E                     dE             d eps       ncg     rms          rms(c)
DAV:   1    -0.272448567357E+03   -0.27245E+03   -0.31289E+00 25736   0.159E+01    0.241E+00
DAV:   2    -0.272389151954E+03    0.59415E-01   -0.61690E-01 26832   0.123E+01    0.151E+00
DAV:   3    -0.272387898027E+03    0.12539E-02   -0.11047E-01 25328   0.622E+00    0.114E+00
DAV:   4    -0.272391199939E+03   -0.33019E-02   -0.43032E-02 27904   0.175E+00    0.113E+00
DAV:   5    -0.272392059615E+03   -0.85968E-03   -0.70836E-03 27952   0.692E-01    0.851E-01
DAV:   6    -0.272392147175E+03   -0.87560E-04   -0.51917E-03 26048   0.738E-01    0.112E-01
DAV:   7    -0.272392021002E+03    0.12617E-03   -0.94650E-04 25288   0.521E-01    0.886E-02
DAV:   8    -0.272392054872E+03   -0.33870E-04   -0.35122E-04 25272   0.132E-01    0.312E-02
DAV:   9    -0.272392067020E+03   -0.12148E-04   -0.55034E-05 19576   0.900E-02    0.173E-02
DAV:  10    -0.272392051913E+03    0.15107E-04   -0.11109E-05 12552   0.494E-02    0.820E-03
DAV:  11    -0.272392050635E+03    0.12773E-05   -0.34038E-06 10272   0.469E-02
   1 F= -.27239205E+03 E0= -.27238101E+03  d E =-.220794E-01

Sn9Pd25, as DFT relaxed it:
P-3; a 7.672, b 7.672, c 10.868, α 90.0, β 90.0, γ 120.0
Sn 1a 0.000 0.000 0.000
Sn 2d 0.667 0.333 0.031
Sn 6g 0.352 0.331 0.326
Pd 6g 0.655 0.958 0.079
Pd 6g 0.376 0.048 0.178
Pd 2d 0.333 0.667 0.560
Pd 2d 0.333 0.667 0.248
Pd 2c 0.000 0.000 0.249
Pd 1b 0.000 0.000 0.500
Pd 6g 0.353 0.312 0.576
Sn has 8 or 10 neighbours at 2.65–3.03 Å; Pd has 9 to 14 neighbours at 2.65–3.24 Å.

The relaxation of Sn9Pd25 on the coarser k-mesh, printed by the script:
step   energy/eV  volume/Å³  force/(eV/Å)  pressure/GPa  cycles
   1  -761.93009    563.447        0.1713        -2.584      12
   2  -762.05555    557.572         0.081        -1.052      33
   3  -762.09906    553.794        0.0936        -0.008      27
   4  -762.10108    551.058         0.058         0.755      33
   5  -762.10339     551.09         0.036         0.835      16
   6  -762.10952    552.989        0.0617         0.383      15
   7  -762.11123    553.924        0.0247        -0.095      17

VASP's OSZICAR for Sn9Pd25, on the final 5×5×3 k-mesh:
       N       E                     dE             d eps       ncg     rms          rms(c)
DAV:   1    -0.762506385932E+03   -0.76251E+03   -0.72296E+00 16544   0.158E+01    0.371E+00
DAV:   2    -0.762309398041E+03    0.19699E+00   -0.14350E+00 16792   0.120E+01    0.224E+00
DAV:   3    -0.762314642242E+03   -0.52442E-02   -0.29976E-01 16560   0.671E+00    0.195E+00
DAV:   4    -0.762312763007E+03    0.18792E-02   -0.86873E-02 17680   0.285E+00    0.181E+00
DAV:   5    -0.762315520526E+03   -0.27575E-02   -0.27977E-02 17776   0.123E+00    0.148E+00
DAV:   6    -0.762317848678E+03   -0.23282E-02   -0.10375E-02 13848   0.124E+00    0.511E-01
DAV:   7    -0.762315362267E+03    0.24864E-02   -0.62029E-03 13512   0.107E+00    0.188E-01
DAV:   8    -0.762315524505E+03   -0.16224E-03   -0.46301E-03 18048   0.419E-01    0.137E-01
DAV:   9    -0.762315626372E+03   -0.10187E-03   -0.10910E-03 15840   0.167E-01    0.104E-01
DAV:  10    -0.762315650020E+03   -0.23648E-04   -0.23327E-04 13000   0.711E-02    0.104E-01
DAV:  11    -0.762315659351E+03   -0.93312E-05   -0.52755E-05  8104   0.552E-02
   1 F= -.76231566E+03 E0= -.76228455E+03  d E =-.622147E-01
